# Thermal expansion and heat capacity: Al5Bi2Cl21, polymorph S530

The nominal charges in Al5Bi2Cl21 are Al +3, Bi +3 and Cl -1.

Thermal expansion and heat capacity of polymorph S530, from harmonic phonons in the learned potential
| At 300 K | Value | Error bar | The bar covers |
| --- | --- | --- | --- |
| Volume expansion, first order (10⁻⁶/K) | 132.4 | ±65.4 | supercell, mesh and strain; the two theories |
| Volume expansion, quasi-harmonic over volume (10⁻⁶/K) | 197.8 | ±65.6 | the two theories; the fit's range |
| Grüneisen parameter, αBV/Cv | 0.71 | ±0.35 | supercell, mesh and strain; the two theories |
| Cp (J/(K mol of atoms)) | 23.16 | ±0.78 | supercell, mesh and strain; the expansion's bar |
| Vibrational entropy (J/(K mol of atoms)) | 37.16 | ±0.14 | supercell, mesh and strain |
| Static bulk modulus (GPa) | 6.5 | ±0.1 | supercell, mesh and strain |
| Bulk modulus, quasi-harmonic over volume (GPa) | 4.3 | ±0.1 | the fit's range |
| Cp (J/(g K)) | 0.500 | ±0.017 | supercell, mesh and strain; the expansion's bar |
| Debye temperature of the hot limit, from the mean square frequency (K) | 479 | not calculated | nothing |

Linear expansion of S530 at 300 K, to first order (10⁻⁶/K)
| Run | Along a | Along b | Along c | Least principal value | Middle | Greatest |
| --- | --- | --- | --- | --- | --- | --- |
| Main | 76.9 | 55.6 | 32.3 | −2.3 | 34.3 | 100.5 |
| Repeated with other settings | 82.9 | 55.1 | 27.2 | −9.5 | 32.1 | 107.9 |

Against temperature
| T (K) | Volume expansion, first order (10⁻⁶/K) | Volume expansion, quasi-harmonic over volume (10⁻⁶/K) | Cp, first order (J/(g K)) | Bulk modulus, quasi-harmonic over volume (GPa) |
| --- | --- | --- | --- | --- |
| 100 | 116.3 | 121.0 | 0.333 | 5.9 |
| 200 | 129.1 | 156.0 | 0.448 | 5.1 |
| 300 | 132.4 | 197.8 | 0.500 | 4.3 |

Sources of the error bar on the first-order volume expansion of S530, added in quadrature
| Source | Arithmetic | Change (10⁻⁶/K) |
| --- | --- | --- |
| supercell, mesh and strain | 130.50 − 132.43 | −1.93 |
| the two theories | 197.77 − 132.43 | 65.34 |

Limits and warnings
No bar covers anharmonicity beyond the quasi-harmonic level or the functional's error.
With the force constants interpolated between the supercell's own wave vectors, S530 has imaginary modes down to 0.15i THz, which are left out of any sum that meets them. At q = (1/2, 1/2, 1/2) in the conventional cell's reciprocal axes, interpolation gives 0.14i THz, and a supercell that holds that wave vector gives 0.14i THz. So the potential has a weak instability there, and values that hang on the lowest modes are unsure.
In S530 54% of the rms force at 600 K isn't harmonic, so its values at that temperature and above are rough.
No separate long-range electric term is added to the phonons, so the splitting of longitudinal from transverse optical modes is missing at Γ and rough near it.
Values above room temperature assume that the phase survives.

Wall time and hardware
The relaxation and the phonons at rest, under strain and at each volume, with their tests, in the learned potential, for S530 (28 atoms in the cell): 37 s on one H100 and 20 CPU cores, both shared with up to five other calculations.


The route over volume fits a parabola to the phonons' free energy and entropy. On the same volumes, other polynomials give:
| T (K) | Fit | Volume expansion (10⁻⁶/K) | Bulk modulus (GPa) |
| --- | --- | --- | --- |
| 300 | Parabola, as above | 197.8 | 4.3 |
| 300 | Cubic | 183.7 | 4.6 |
| 300 | Quartic | 183.2 | 4.6 |
So these quasi-harmonic values hang on the fit's order, which no bar covers. The higher orders also follow the noise more, so they
  don't replace the parabola's.